# The filling of voids for F1-1: Y12ZnSn4

Its self-consistent runs, the preliminary ones and those for corrections included. Energies and band edges depend on the cutoff and k-points, and different programs and functionals share no zero
| Program | Functional | Cutoff (eV) | Cell | Å³/atom | k-points | Energy (eV) | Pressure (GPa) | Largest force (eV/Å) |
| --- | --- | --- | --- | --- | --- | --- | --- | --- |
| VASP | r2scan+rvv10 (spin) | 500 | Y12Zn1Sn4C2 | 25.969 | 6 | −378.17341 |  | 0.1940 |
| VASP | r2scan+rvv10 (spin) | 600 | Y12Zn1Sn4C2 | 25.999 | 16 | −378.19836 | 0.003 | 0.0016 |
| VASP | r2scan+rvv10 | 500 | Y12Zn1Sn4C2 | 25.999 | 17 | −378.09526 |  | 0.1346 |
| VASP | r2scan+rvv10 (spin) | 500 | Y12Zn1Sn4C2 | 25.999 | 17 | −378.18343 |  | 0.0143 |
| VASP | r2scan+rvv10 (spin) | 600 | Y12Zn1Sn4C2 | 25.999 | 32 | −378.20159 | 0.012 | 0.0134 |
| VASP | r2scan+rvv10 | 600 | Y12Zn1Sn4C2 | 25.985 | 16 | −378.13673 | −0.020 | 0.0027 |
| VASP | r2scan+rvv10 | 600 | Y12Zn1Sn4C2 | 25.985 | 32 | −378.13902 | −0.000 | 0.0158 |
| VASP | r2scan+rvv10 (spin) | 500 | Y10Sn6 | 28.647 | 4 | −361.02532 |  | 0.0621 |
| VASP | r2scan+rvv10 (spin) | 600 | Y10Sn6 | 28.359 | 9 | −360.97263 | 0.002 | 0.0121 |
| VASP | r2scan+rvv10 (spin) | 600 | Y10Sn6 | 28.359 | 9 | −360.97263 | 0.007 | 0.0124 |
| VASP | r2scan+rvv10 (spin) | 500 | Y10Sn6 | 28.359 | 12 | −360.92973 |  | 0.0174 |
| VASP | r2scan+rvv10 | 500 | Y10Sn6 | 28.359 | 12 | −360.91715 |  | 0.0025 |
| VASP | r2scan+rvv10 (spin) | 600 | Y10Sn6 | 28.359 | 20 | −360.94903 | 0.005 | 0.0122 |
| VASP | r2scan+rvv10 (spin) | 500 | Y8Zn4 | 25.860 | 9 | −197.83976 |  | 0.1263 |
| VASP | r2scan+rvv10 | 600 | Y8Zn4 | 25.525 | 9 | −197.87059 | −0.041 | 0.0048 |
| VASP | r2scan+rvv10 | 600 | Y8Zn4 | 25.525 | 30 | −197.90396 | 0.138 | 0.0813 |
| VASP | r2scan+rvv10 (spin) | 500 | Y8Zn4 | 25.525 | 24 | −197.89716 |  | 0.0914 |
| VASP | r2scan+rvv10 | 500 | Y8Zn4 | 25.525 | 24 | −197.89714 |  | 0.0908 |
| VASP | r2scan+rvv10 | 600 | Y8Zn4 | 25.525 | 39 | −197.90337 | 0.166 | 0.0842 |
| VASP | r2scan+rvv10 (spin) | 500 | Y3Sn1C1 | 23.342 | 8 | −98.46650 |  | 0.0000 |
| VASP | r2scan+rvv10 | 600 | Y3Sn1C1 | 23.143 | 10 | −98.44578 | 0.057 | 0.0000 |
| VASP | r2scan+rvv10 (spin) | 500 | Y3Sn1C1 | 23.143 | 19 | −98.43752 |  | 0.0000 |
| VASP | r2scan+rvv10 | 500 | Y3Sn1C1 | 23.143 | 19 | −98.43752 |  | 0.0000 |
| VASP | r2scan+rvv10 | 600 | Y3Sn1C1 | 23.143 | 28 | −98.43618 | 0.065 | 0.0000 |
| VASP | r2scan+rvv10 (spin) | 600 | Y12Zn1Sn4C2 | 25.999 | 32 | −378.20148 | 0.016 | 0.0138 |
